# Phonons of S1 in DFT: TiBe2Se3O10

Calculated with VASP (r²SCAN+rVV10) and phonopy.

## The displacements

| Run | Atom | Displacement (Å) | Energy above the undisplaced cell (meV) | Restoring force over displacement (eV/Å²) | Electronic steps |
| --- | --- | --- | --- | --- | --- |
| 1 | Be 1 | −0.0140 0.0054 0.0132 | 3.51 | 17.550 | 10 |
| 2 | Be 1 | −0.0146 0.0066 −0.0119 | 2.73 | 13.860 | 10 |
| 3 | Be 1 | −0.0059 −0.0154 −0.0113 | 3.00 | 14.932 | 10 |
| 4 | Be 7 | −0.0140 0.0054 0.0132 | 3.36 | 16.183 | 10 |
| 5 | Be 7 | −0.0146 0.0066 −0.0119 | 2.16 | 10.986 | 10 |
| 6 | Be 7 | −0.0059 −0.0154 −0.0113 | 2.89 | 14.496 | 10 |
| 7 | O 13 | −0.0140 0.0054 0.0132 | 1.46 | 7.275 | 10 |
| 8 | O 13 | −0.0146 0.0066 −0.0119 | 2.89 | 14.571 | 10 |
| 9 | O 13 | −0.0059 −0.0154 −0.0113 | 6.37 | 33.550 | 12 |
| 10 | O 19 | −0.0140 0.0054 0.0132 | 1.87 | 10.340 | 10 |
| 11 | O 19 | −0.0146 0.0066 −0.0119 | 5.47 | 26.626 | 10 |
| 12 | O 19 | −0.0059 −0.0154 −0.0113 | 2.26 | 11.075 | 10 |
| 13 | O 25 | −0.0140 0.0054 0.0132 | 2.20 | 12.158 | 10 |
| 14 | O 25 | −0.0146 0.0066 −0.0119 | 3.63 | 18.755 | 12 |
| 15 | O 25 | −0.0059 −0.0154 −0.0113 | 3.01 | 14.533 | 10 |
| 16 | O 31 | −0.0140 0.0054 0.0132 | 3.75 | 19.216 | 10 |
| 17 | O 31 | −0.0146 0.0066 −0.0119 | 3.43 | 17.195 | 10 |
| 18 | O 31 | −0.0059 −0.0154 −0.0113 | 3.88 | 19.710 | 10 |
| 19 | O 37 | −0.0140 0.0054 0.0132 | 4.53 | 24.222 | 10 |
| 20 | O 37 | −0.0146 0.0066 −0.0119 | 1.62 | 7.299 | 10 |
| 21 | O 37 | −0.0059 −0.0154 −0.0113 | 3.65 | 17.307 | 10 |
| 22 | O 43 | −0.0140 0.0054 0.0132 | 1.39 | 6.770 | 10 |
| 23 | O 43 | −0.0146 0.0066 −0.0119 | 5.32 | 26.520 | 12 |
| 24 | O 43 | −0.0059 −0.0154 −0.0113 | 3.48 | 16.556 | 13 |
| 25 | O 49 | −0.0140 0.0054 0.0132 | 6.30 | 30.480 | 10 |
| 26 | O 49 | −0.0146 0.0066 −0.0119 | 1.54 | 7.058 | 10 |
| 27 | O 49 | −0.0059 −0.0154 −0.0113 | 4.76 | 24.216 | 10 |
| 28 | O 55 | −0.0140 0.0054 0.0132 | 2.59 | 12.210 | 12 |
| 29 | O 55 | −0.0146 0.0066 −0.0119 | 1.74 | 8.251 | 10 |
| 30 | O 55 | −0.0059 −0.0154 −0.0113 | 2.58 | 14.322 | 12 |
| 31 | O 61 | −0.0140 0.0054 0.0132 | 6.18 | 29.220 | 10 |
| 32 | O 61 | −0.0146 0.0066 −0.0119 | 2.39 | 11.806 | 10 |
| 33 | O 61 | −0.0059 −0.0154 −0.0113 | 4.02 | 20.487 | 10 |
| 34 | O 67 | −0.0140 0.0054 0.0132 | 3.98 | 21.490 | 12 |
| 35 | O 67 | −0.0146 0.0066 −0.0119 | 1.71 | 8.674 | 10 |
| 36 | O 67 | −0.0059 −0.0154 −0.0113 | 1.51 | 7.974 | 10 |
| 37 | Ti 73 | −0.0140 0.0054 0.0132 | 4.45 | 22.532 | 12 |
| 38 | Ti 73 | −0.0146 0.0066 −0.0119 | 4.50 | 22.550 | 10 |
| 39 | Ti 73 | −0.0059 −0.0154 −0.0113 | 5.67 | 26.451 | 12 |
| 40 | Se 79 | −0.0140 0.0054 0.0132 | 7.55 | 37.864 | 10 |
| 41 | Se 79 | −0.0146 0.0066 −0.0119 | 6.76 | 33.587 | 10 |
| 42 | Se 79 | −0.0059 −0.0154 −0.0113 | 7.54 | 36.917 | 10 |
| 43 | Se 85 | −0.0140 0.0054 0.0132 | 7.84 | 39.083 | 10 |
| 44 | Se 85 | −0.0146 0.0066 −0.0119 | 6.61 | 34.043 | 10 |
| 45 | Se 85 | −0.0059 −0.0154 −0.0113 | 6.92 | 34.617 | 10 |
| 46 | Se 91 | −0.0140 0.0054 0.0132 | 5.91 | 27.250 | 10 |
| 47 | Se 91 | −0.0146 0.0066 −0.0119 | 6.78 | 33.747 | 10 |
| 48 | Se 91 | −0.0059 −0.0154 −0.0113 | 7.55 | 37.237 | 10 |
| 49 | Be 1 | 0.0140 −0.0054 −0.0132 | 3.59 | 17.942 | 12 |
| 50 | Be 1 | 0.0146 −0.0066 0.0119 | 2.82 | 13.774 | 10 |
| 51 | Be 1 | 0.0059 0.0154 0.0113 | 2.86 | 14.267 | 10 |
| 52 | Be 7 | 0.0140 −0.0054 −0.0132 | 3.22 | 16.617 | 10 |
| 53 | Be 7 | 0.0146 −0.0066 0.0119 | 2.38 | 11.600 | 10 |
| 54 | Be 7 | 0.0059 0.0154 0.0113 | 2.99 | 14.764 | 10 |
| 55 | O 13 | 0.0140 −0.0054 −0.0132 | 1.47 | 7.245 | 10 |
| 56 | O 13 | 0.0146 −0.0066 0.0119 | 2.86 | 14.069 | 10 |
| 57 | O 13 | 0.0059 0.0154 0.0113 | 6.44 | 30.465 | 10 |
| 58 | O 19 | 0.0140 −0.0054 −0.0132 | 2.25 | 10.138 | 12 |
| 59 | O 19 | 0.0146 −0.0066 0.0119 | 5.45 | 27.883 | 10 |
| 60 | O 19 | 0.0059 0.0154 0.0113 | 2.19 | 11.055 | 10 |
| 61 | O 25 | 0.0140 −0.0054 −0.0132 | 2.75 | 12.452 | 10 |
| 62 | O 25 | 0.0146 −0.0066 0.0119 | 3.83 | 18.514 | 12 |
| 63 | O 25 | 0.0059 0.0154 0.0113 | 2.82 | 14.545 | 12 |
| 64 | O 31 | 0.0140 −0.0054 −0.0132 | 3.82 | 18.543 | 10 |
| 65 | O 31 | 0.0146 −0.0066 0.0119 | 3.46 | 17.091 | 10 |
| 66 | O 31 | 0.0059 0.0154 0.0113 | 4.20 | 20.594 | 10 |
| 67 | O 37 | 0.0140 −0.0054 −0.0132 | 4.76 | 22.195 | 10 |
| 68 | O 37 | 0.0146 −0.0066 0.0119 | 1.33 | 7.331 | 10 |
| 69 | O 37 | 0.0059 0.0154 0.0113 | 3.31 | 17.314 | 10 |
| 70 | O 43 | 0.0140 −0.0054 −0.0132 | 1.31 | 6.667 | 10 |
| 71 | O 43 | 0.0146 −0.0066 0.0119 | 5.33 | 26.720 | 13 |
| 72 | O 43 | 0.0059 0.0154 0.0113 | 3.37 | 17.687 | 12 |
| 73 | O 49 | 0.0140 −0.0054 −0.0132 | 6.15 | 31.730 | 10 |
| 74 | O 49 | 0.0146 −0.0066 0.0119 | 1.27 | 6.891 | 10 |
| 75 | O 49 | 0.0059 0.0154 0.0113 | 4.65 | 22.739 | 10 |
| 76 | O 55 | 0.0140 −0.0054 −0.0132 | 2.39 | 12.672 | 12 |
| 77 | O 55 | 0.0146 −0.0066 0.0119 | 1.55 | 8.138 | 10 |
| 78 | O 55 | 0.0059 0.0154 0.0113 | 3.11 | 14.062 | 12 |
| 79 | O 61 | 0.0140 −0.0054 −0.0132 | 5.76 | 30.380 | 10 |
| 80 | O 61 | 0.0146 −0.0066 0.0119 | 2.30 | 11.541 | 10 |
| 81 | O 61 | 0.0059 0.0154 0.0113 | 3.98 | 19.441 | 10 |
| 82 | O 67 | 0.0140 −0.0054 −0.0132 | 4.68 | 21.792 | 12 |
| 83 | O 67 | 0.0146 −0.0066 0.0119 | 1.75 | 8.503 | 10 |
| 84 | O 67 | 0.0059 0.0154 0.0113 | 1.71 | 7.991 | 12 |
| 85 | Ti 73 | 0.0140 −0.0054 −0.0132 | 4.32 | 21.300 | 10 |
| 86 | Ti 73 | 0.0146 −0.0066 0.0119 | 4.79 | 23.827 | 10 |
| 87 | Ti 73 | 0.0059 0.0154 0.0113 | 4.92 | 26.477 | 12 |
| 88 | Se 79 | 0.0140 −0.0054 −0.0132 | 7.36 | 36.598 | 10 |
| 89 | Se 79 | 0.0146 −0.0066 0.0119 | 6.99 | 35.046 | 10 |
| 90 | Se 79 | 0.0059 0.0154 0.0113 | 7.59 | 38.681 | 10 |
| 91 | Se 85 | 0.0140 −0.0054 −0.0132 | 7.55 | 37.805 | 10 |
| 92 | Se 85 | 0.0146 −0.0066 0.0119 | 6.72 | 32.502 | 10 |
| 93 | Se 85 | 0.0059 0.0154 0.0113 | 7.02 | 35.011 | 10 |
| 94 | Se 91 | 0.0140 −0.0054 −0.0132 | 5.50 | 29.708 | 10 |
| 95 | Se 91 | 0.0146 −0.0066 0.0119 | 6.40 | 32.076 | 10 |
| 96 | Se 91 | 0.0059 0.0154 0.0113 | 8.00 | 40.442 | 10 |

## The run that the report quotes

```
DAV:   4    -0.916427923840E+03   -0.78180E-03   -0.20916E-01  1416   0.239E+00    0.575E-01
DAV:   5    -0.916422819137E+03    0.51047E-02   -0.28296E-02  1384   0.122E+00    0.335E-01
DAV:   6    -0.916422546851E+03    0.27229E-03   -0.15646E-02  1392   0.563E-01    0.135E-01
DAV:   7    -0.916422393512E+03    0.15334E-03   -0.18481E-03  1344   0.245E-01    0.550E-02
DAV:   8    -0.916422437816E+03   -0.44304E-04   -0.57358E-04  1424   0.909E-02    0.264E-02
DAV:   9    -0.916422460147E+03   -0.22331E-04   -0.45349E-05  1304   0.387E-02    0.183E-02
DAV:  10    -0.916422461997E+03   -0.18504E-05   -0.38141E-06   648   0.222E-02
   1 F= -.91642246E+03 E0= -.91642246E+03  d E =-.468261E-41
```

```
  FREE ENERGIE OF THE ION-ELECTRON SYSTEM (eV)
  ---------------------------------------------------
  free  energy   TOTEN  =      -916.42246200 eV

  energy  without entropy=     -916.42246200  energy(sigma->0) =     -916.42246200
 POSITION                                       TOTAL-FORCE (eV/Angst)
 -----------------------------------------------------------------------------------
    -13.46595      3.67642     -2.62158        -0.032062      0.037302      0.020456
     -8.95321      3.67368     -2.63550        -0.004870     -0.001627     -0.000010
     -8.08393     -5.88559     -9.63669         0.000396      0.003790      0.003050
    -11.01904     -3.03961     -2.63015        -0.002509      0.004738     -0.002535
     -6.50630     -3.04235     -2.64408         0.003121      0.006965     -0.005564
     -1.99356     -3.04509     -2.65800         0.015043      0.003324     -0.001332
    -14.87947     -0.20358     -2.86658         0.000100      0.008915     -0.002973
    -10.36673     -0.20632     -2.88050         0.000344      0.004341     -0.008886
     -5.85399     -0.20906     -2.89443         0.003591      0.001791     -0.008385
     -8.78910      2.63692      4.11211         0.007093     -0.008616     -0.009904
     -7.91982     -6.92235     -2.88908        -0.015836     -0.037699     -0.021269
    -11.94437     -3.04956     -9.87312         0.001427      0.004479      0.001333
    -17.54441     -3.02421     -7.19939         0.366513      0.387875      0.274862
    -13.03167     -3.02695     -7.21332        -0.009398     -0.013634     -0.001780
     -8.51893     -3.02970     -7.22724        -0.010279     -0.019391     -0.002055
    -11.45404     -0.18372     -0.22071        -0.005193     -0.011882     -0.000204
     -6.94130     -0.18646     -0.23463        -0.006891     -0.012662     -0.003743
     -2.42856     -0.18920     -0.24855        -0.003610     -0.008894     -0.001437
    -10.69026     -2.84858     -8.78059        -0.008578     -0.004273      0.009334
    -13.62536     -0.00260     -1.77406        -0.002159     -0.010291      0.012219
     -9.11262     -0.00535     -1.78798        -0.003082     -0.006031      0.012689
     -4.59988     -0.00809     -1.80191        -0.007465     -0.002271      0.011751
     -7.53499      2.83789      5.20463        -0.011396      0.102602      0.035473
    -15.20300     -2.84584     -8.76667        -0.012772      0.006491      0.023106
    -15.61693      1.22688     -2.49495        -0.007588     -0.004322      0.008016
    -11.10419      1.22414     -2.50887        -0.007577      0.003083      0.007430
     -6.59145      1.22140     -2.52280        -0.012341      0.008212      0.000404
    -13.17002     -5.48915     -2.50353        -0.010477      0.006527      0.008255
     -8.65728     -5.49189     -2.51745        -0.007841      0.004006      0.026630
    -12.68182     -1.61910     -9.50149        -0.010445      0.002039      0.005088
    -14.14667      2.96190     -3.91058        -0.000748     -0.011786     -0.004705
     -9.63393      2.95916     -3.92451         0.003595     -0.003556      0.001123
     -8.76465     -6.60011    -10.92569        -0.003617     -0.005893     -0.003329
    -11.69976     -3.75413     -3.91916        -0.002512     -0.006161      0.001259
     -7.18702     -3.75687     -3.93308        -0.006664     -0.009042      0.004281
     -2.67428     -3.75961     -3.94700        -0.010511     -0.009826     -0.001005
    -13.88634      5.30101     -2.48985        -0.016831      0.069552      0.106331
    -13.01707     -4.25825     -9.49104        -0.003858      0.001745      0.014734
     -8.50433     -4.26100     -9.50496        -0.003782     -0.002671      0.012118
    -11.43943     -1.41502     -2.49843        -0.001318     -0.002511      0.013913
     -6.92669     -1.41776     -2.51235        -0.002841     -0.002511      0.014710
     -2.41395     -1.42050     -2.52627        -0.007958      0.003858      0.017598
    -15.29348     -1.83058     -6.14575        -0.011315      0.005013     -0.011331
    -10.78074     -1.83332     -6.15967        -0.001428      0.006855     -0.003380
     -6.26800     -1.83606     -6.17359         0.010606      0.005581      0.007940
     -9.20311      1.00992      0.83294         0.000978      0.008076     -0.004009
     -4.69037      1.00717      0.81902         0.003840      0.008842     -0.004106
     -3.82109     -8.55209     -6.18217         0.020957     -0.004300      0.001757
    -14.46045     -0.09425     -4.38993         0.009385     -0.009663     -0.006734
     -9.94771     -0.09699     -4.40385         0.006808     -0.002515      0.001769
     -5.43497     -0.09973     -4.41778         0.006008      0.000185      0.002433
     -8.37007      2.74625      2.58876         0.005936     -0.000601      0.000200
     -7.50080     -6.81302     -4.41243         0.014573      0.001246     -0.007074
    -11.52534     -2.94023    -11.39647         0.014540     -0.015247     -0.010286
    -13.89969      2.94329     -1.27702        -0.004808     -0.043669      0.010557
     -9.38695      2.94055     -1.29094         0.001935     -0.013284     -0.003024
     -8.51768     -6.61872     -8.29213        -0.000167     -0.016397     -0.004454
    -11.45279     -3.77274     -1.28559         0.001411     -0.018669      0.000239
     -6.94004     -3.77548     -1.29952        -0.007694     -0.030353      0.007200
    -10.96459      0.09731     -8.28355        -0.006528     -0.021456      0.001226
     -7.86396     -0.18943      4.07043         0.004245     -0.013823     -0.020291
    -11.88851      3.68337     -2.91360         0.021225     -0.005697     -0.015530
    -11.01923     -5.87590     -9.91479         0.011818      0.000918     -0.013794
    -13.95434     -3.02992     -2.90825         0.009290     -0.000158     -0.011040
     -9.44160     -3.03266     -2.92218         0.011541     -0.003343     -0.009379
     -4.92886     -3.03541     -2.93610         0.006867     -0.000320     -0.008834
     -9.07875     -4.23705      0.37411        -0.018965     -0.019609      0.007339
    -13.10329     -0.36426     -6.60992        -0.021340     -0.010335      0.014102
     -8.59055     -0.36700     -6.62384        -0.022400     -0.012421      0.021338
    -11.52566      2.47898      0.38269        -0.013706     -0.008486      0.011396
     -7.01291      2.47624      0.36877        -0.013397     -0.008284      0.006639
     -6.14364     -7.08303     -6.63242        -0.010288     -0.009489      0.007880
    -14.70618      1.56625     -0.66997         0.014736      0.052580     -0.018840
    -10.19344      1.56351     -0.68389         0.003011      0.021171      0.001868
     -5.68070      1.56077     -0.69782         0.007136      0.022433      0.005610
    -12.25927     -5.14978     -0.67855        -0.015531      0.029159     -0.025501
     -7.74653     -5.15252     -0.69247         0.059039      0.075471     -0.014760
    -11.77107     -1.27972     -7.67650         0.016488      0.026160     -0.001738
    -15.72025      2.41160     -3.80480        -0.003521      0.026149      0.009005
    -11.20751      2.40886     -3.81873        -0.007203      0.007800      0.002001
     -6.69477      2.40612     -3.83265        -0.000287     -0.000736      0.011124
    -13.27334     -4.30443     -3.81338         0.002730      0.003399      0.000124
     -8.76060     -4.30717     -3.82730        -0.000223      0.012769     -0.007525
     -4.24786     -4.30991     -3.84122         0.004671      0.009679     -0.002299
    -18.35396     -1.31297     -5.36796        -0.011881      0.038879      0.025958
    -13.84122     -1.31571     -5.38189         0.009262      0.011967     -0.001278
     -9.32848     -1.31845     -5.39581         0.005372      0.008812     -0.015777
    -12.26358      1.52753      1.61072        -0.005626      0.000998     -0.012774
     -7.75084      1.52478      1.59680         0.001967      0.000388      0.002164
     -6.88157     -8.03448     -5.40439        -0.010073      0.004434     -0.000831
    -14.93639      5.58552     -1.07671        -0.337023     -0.607644     -0.430372
    -14.07300     -3.98918     -8.08918         0.023513     -0.004691     -0.013309
     -9.56026     -3.99192     -8.10310         0.019042      0.003957     -0.008563
    -12.49536     -1.14594     -1.09657         0.011446      0.006281     -0.013204
     -7.98262     -1.14868     -1.11049         0.015101      0.007184     -0.011265
     -3.46988     -1.15142     -1.12441         0.019717     -0.001280     -0.015613
 -----------------------------------------------------------------------------------
    total drift:                                0.007055      0.006666     -0.001815
```

## Frequencies at the wave vectors that the supercell holds, in THz

(−0.333, −0.333, 0.333): 1.62 2.42 3.03 3.46 3.59 4.15 4.33 4.69 4.85 5.42 6.03 6.35 6.74 7.30 7.57 7.80 8.08 8.99 9.10 9.60 9.77 10.58 11.20 11.71 12.10 12.48 13.21 13.79 14.31 15.26 15.96 17.04 18.09 18.29 19.59 20.38 20.63 21.06 21.78 22.08 22.94 23.50 23.99 25.12 26.74 27.14 27.34 28.63

(0.167, −0.333, 0.333): 1.90 2.33 2.65 2.99 3.26 3.84 4.04 4.64 4.79 5.23 5.91 6.55 6.85 7.18 7.66 7.86 8.35 8.74 9.26 9.83 10.09 10.71 10.98 11.64 12.40 12.91 13.40 13.85 14.04 15.39 16.11 16.40 17.74 18.47 19.58 20.07 20.60 21.14 21.75 22.20 22.70 23.79 24.32 24.89 26.07 26.72 27.84 28.94

(0.500, 0.000, 0.000): 2.33 2.57 2.86 3.38 3.67 4.02 4.40 4.67 5.13 5.58 6.01 6.33 6.52 7.26 7.59 7.85 8.18 8.78 9.10 9.54 9.90 10.55 11.04 11.54 12.06 12.41 13.15 13.61 14.45 14.77 16.52 16.74 17.93 18.67 19.72 20.54 20.81 21.40 21.76 22.27 22.64 23.29 24.07 25.61 25.69 26.96 27.73 28.71
